# Inelastic neutron scattering: RbMgAuBr4, polymorph S8

The nominal charges in RbMgAuBr4 are Rb +1, Mg +2, Au +1 and Br -1.

Inelastic neutron scattering of polymorph S8: peaks of a powder's coherent one-phonon spectrum at 20 K, from the learned potential's phonons, averaged over Q from 2 to 10 1/Å
A peak is a bin, 0.48 meV wide, that stands over three combined standard errors above the dip between it and any higher one. The search starts after the first bin that lies wholly above 0.1 THz, and at most the ten highest are listed.
| Energy (meV) | THz | S (fm² per meV and atom) | Standard error of S over ten batches of directions |
| --- | --- | --- | --- |
| 2.6 | 0.64 | 0.4757 | ±0.0159 |
| 4.1 | 0.99 | 0.5951 | ±0.0101 |
| 7.0 | 1.69 | 0.3682 | ±0.0083 |
| 9.4 | 2.27 | 0.3181 | ±0.0057 |
| 10.3 | 2.50 | 0.3142 | ±0.0052 |
| 11.8 | 2.85 | 0.2262 | ±0.0057 |
| 13.2 | 3.20 | 0.1511 | ±0.0023 |
| 17.6 | 4.25 | 0.0991 | ±0.0022 |
| 25.7 | 6.23 | 0.1579 | ±0.0051 |
| 31.0 | 7.51 | 0.1059 | ±0.0035 |

Limits and warnings
The bars cover the sampling alone. Incoherent scattering, absorption, scattering by several phonons and the modes' widths are left out, as is which Q and E an instrument can reach.
In S8 44% of the rms force at 600 K isn't harmonic, so its values at that temperature and above are rough.
No separate long-range electric term is added to the phonons, so the splitting of longitudinal from transverse optical modes is missing at Γ and rough near it.

Wall time and hardware
The phonons, the pair distributions and the neutron spectra together, in the learned potential, for S8 (28 atoms in the cell): 10 s on one H100 and 20 CPU cores, both shared with up to five other calculations.
